# The filling of voids for F2-1: ZnCr2CuI2Br8

Its self-consistent runs, the preliminary ones and those for corrections included. Energies and band edges depend on the cutoff and k-points, and different programs and functionals share no zero
| Program | Functional | Cutoff (eV) | Cell | Å³/atom | k-points | Energy (eV) | Pressure (GPa) | Largest force (eV/Å) |
| --- | --- | --- | --- | --- | --- | --- | --- | --- |
| VASP | r2scan+rvv10 (spin) | 600 | Cu2Zn2Cr4I4Br16 | 28.231 | 6 | −433.25645 | −0.008 | 0.0107 |
| VASP | r2scan+rvv10 (spin) | 600 | Cu2Zn2Cr4I4Br16 | 28.231 | 36 | −433.26072 | 0.021 | 0.0183 |
| VASP | r2scan+rvv10 (spin) | 500 | Cu2Zn2Cr4I4Br16Li2 | 30.631 | 6 | −443.57506 |  | 1.4880 |
| VASP | r2scan+rvv10 (spin) | 600 | Cu2Zn2Cr4I4Br16Li2 | 27.179 | 7 | −446.44041 | −0.048 | 0.0326 |
| VASP | r2scan+rvv10 (spin) | 600 | Cu2Zn2Cr4I4Br16Li2 | 27.132 | 7 | −446.44388 | −0.003 | 0.0138 |
| VASP | r2scan+rvv10 (spin) | 500 | Cu2Zn2Cr4I4Br16Li2 | 30.581 | 6 | −443.57142 |  | 1.2357 |
| VASP | r2scan+rvv10 (spin) | 600 | Cu2Zn2Cr4I4Br16Li2 | 27.292 | 7 | −446.02897 | −0.001 | 0.0151 |
| VASP | r2scan+rvv10 (spin) | 600 | Cu2Zn2Cr4I4Br16Li2 | 27.249 | 6 | −446.02966 | 0.006 | 0.0205 |
| VASP | r2scan+rvv10 (spin) | 600 | Cu2Zn2Cr4I4Br16Li2 | 27.249 | 28 | −446.03056 | 0.025 | 0.0211 |
| VASP | r2scan+rvv10 (spin) | 500 | Cu2Zn2Cr4I4Br16Li2 | 27.132 | 6 | −446.33287 |  | 0.0752 |
| VASP | r2scan+rvv10 (spin) | 600 | Cu2Zn2Cr4I4Br16Li2 | 27.132 | 16 | −446.44622 | 0.000 | 0.0160 |
| VASP | r2scan+rvv10 (spin) | 500 | Cu2Zn2Cr4I4Br16Li2 | 27.132 | 13 | −446.33284 |  | 0.0281 |
| VASP | r2scan+rvv10 (spin) | 500 | Cu2Zn2Cr4I4Br16Li2 | 27.132 | 13 | −446.37038 |  | 0.0080 |
| VASP | r2scan+rvv10 (spin) | 500 | Cu2Zn2Cr4I4Br16Li2 | 27.132 | 13 | −446.33646 |  | 0.0290 |
| VASP | r2scan+rvv10 (spin) | 500 | Cu2Zn2Cr4I4Br16Li2 | 27.132 | 13 | −446.37037 |  | 0.0072 |
| VASP | r2scan+rvv10 (spin) | 500 | Cu2Zn2Cr4I4Br16Li2 | 27.132 | 13 | −446.33113 |  | 0.0408 |
| VASP | r2scan+rvv10 (spin) | 500 | Cu2Zn2Cr4I4Br16Li2 | 27.132 | 13 | −446.33078 |  | 0.0453 |
| VASP | r2scan+rvv10 (spin) | 600 | Cu2Zn2Cr4I4Br16Li2 | 27.132 | 31 | −446.44495 | 0.023 | 0.0162 |
| VASP | r2scan+rvv10 (spin) | 600 | Cu2Zn2Cr4I4Br16Li2 | 27.132 | 31 | −446.40434 | 0.002 | 0.0698 |
| VASP | r2scan+rvv10 (spin) | 500 | Cr2Br6 | 28.369 | 5 | −119.93638 |  | 0.0331 |
| VASP | r2scan+rvv10 (spin) | 600 | Cr2Br6 | 26.500 | 4 | −120.01670 | −0.012 | 0.0012 |
| VASP | r2scan+rvv10 | 500 | Cr2Br6 | 26.500 | 5 | −114.64651 |  | 0.4911 |
| VASP | r2scan+rvv10 (spin) | 500 | Cr2Br6 | 26.500 | 5 | −119.98256 |  | 0.0039 |
| VASP | r2scan+rvv10 (spin) | 500 | Cr2Br6 | 26.500 | 5 | −119.95068 |  | 0.0169 |
| VASP | r2scan+rvv10 (spin) | 500 | Cr4Br12 | 26.500 | 4 | −239.95925 |  | 0.0068 |
| VASP | r2scan+rvv10 (spin) | 500 | Cr2Br6 | 26.500 | 8 | −119.98248 |  | 0.0043 |
| VASP | r2scan+rvv10 (spin) | 500 | Cr4Br12 | 26.500 | 4 | −239.89882 |  | 0.0164 |
| VASP | r2scan+rvv10 (spin) | 600 | Cr2Br6 | 26.500 | 19 | −120.01570 | 0.073 | 0.0034 |
| VASP | r2scan+rvv10 (spin) | 500 | Cu4I5 | 29.378 | 6 | −165.82488 |  | 0.0361 |
| VASP | r2scan+rvv10 | 600 | Cu4I5 | 28.628 | 9 | −165.85682 | 0.070 | 0.0011 |
| VASP | r2scan+rvv10 (spin) | 500 | Cu4I5 | 28.628 | 11 | −165.85618 |  | 0.0046 |
| VASP | r2scan+rvv10 | 500 | Cu4I5 | 28.628 | 11 | −165.85616 |  | 0.0046 |
| VASP | r2scan+rvv10 (spin) | 500 | Cu4I5 | 28.628 | 18 | −165.85477 |  | 0.0071 |
| VASP | r2scan+rvv10 (spin) | 500 | Cu4I5 | 28.628 | 11 | −165.85616 |  | 0.0046 |
| VASP | r2scan+rvv10 | 600 | Cu4I5 | 28.628 | 31 | −165.84516 | −0.144 | 0.0064 |
| VASP | r2scan+rvv10 (spin) | 500 | Zn16I32 | 40.875 | 3 | −946.56996 |  | 0.0246 |
| VASP | r2scan+rvv10 | 600 | Zn16I32 | 36.981 | 3 | −947.02719 | −0.015 | 0.0038 |
| VASP | r2scan+rvv10 | 600 | Zn16I32 | 36.981 | 5 | −947.13807 | −0.034 | 0.0078 |
| VASP | r2scan+rvv10 (spin) | 500 | Li8Zn4Br16 | 24.641 | 5 | −315.55902 |  | 0.0665 |
| VASP | r2scan+rvv10 | 600 | Li8Zn4Br16 | 24.162 | 4 | −315.56121 | −0.015 | 0.0238 |
| VASP | r2scan+rvv10 | 600 | Li8Zn4Br16 | 24.162 | 12 | −315.63066 | −0.056 | 0.0235 |
| VASP | r2scan+rvv10 (spin) | 500 | Cr2Br6 | 31.342 | 5 | −119.78610 |  | 0.0491 |
| VASP | r2scan+rvv10 (spin) | 600 | Cr2Br6 | 26.514 | 4 | −120.01686 | −0.056 | 0.0121 |
| VASP | r2scan+rvv10 (spin) | 600 | Cr2Br6 | 26.520 | 4 | −120.01687 | 0.001 | 0.0023 |
| VASP | r2scan+rvv10 | 500 | Cr2Br6 | 26.520 | 5 | −114.64623 |  | 0.4876 |
| VASP | r2scan+rvv10 (spin) | 500 | Cr2Br6 | 26.520 | 5 | −119.98259 |  | 0.0047 |
| VASP | r2scan+rvv10 (spin) | 500 | Cr2Br6 | 26.520 | 5 | −119.95069 |  | 0.0184 |
| VASP | r2scan+rvv10 (spin) | 500 | Cr4Br12 | 26.520 | 4 | −239.95900 |  | 0.0047 |
| VASP | r2scan+rvv10 (spin) | 500 | Cr2Br6 | 26.520 | 8 | −119.98230 |  | 0.0048 |
| VASP | r2scan+rvv10 (spin) | 500 | Cr4Br12 | 26.520 | 4 | −239.89850 |  | 0.0183 |
| VASP | r2scan+rvv10 (spin) | 600 | Cr2Br6 | 26.520 | 19 | −120.01568 | 0.067 | 0.0014 |
| VASP | r2scan+rvv10 (spin) | 500 | Cr2Br6 | 31.342 | 14 | −119.78608 |  | 0.0490 |
| VASP | r2scan+rvv10 (spin) | 500 | Cr2Br6 | 31.342 | 14 | −119.75584 |  | 0.0468 |
| VASP | r2scan+rvv10 (spin) | 500 | Cr4Br12 | 31.342 | 8 | −239.57105 |  | 0.0500 |
| VASP | r2scan+rvv10 (spin) | 500 | Zn16Br32 | 32.265 | 3 | −602.11630 |  | 0.0385 |
| VASP | r2scan+rvv10 | 600 | Zn16Br32 | 28.860 | 3 | −602.57806 | −0.002 | 0.0086 |
| VASP | r2scan+rvv10 | 600 | Zn16Br32 | 28.860 | 5 | −602.65069 | −0.013 | 0.0085 |
| VASP | r2scan+rvv10 (spin) | 500 | Cu5I6 | 28.947 | 7 | −201.15327 |  | 0.0504 |
| VASP | r2scan+rvv10 | 600 | Cu5I6 | 28.151 | 12 | −201.14273 | −0.001 | 0.0029 |
| VASP | r2scan+rvv10 (spin) | 500 | Cu5I6 | 28.151 | 18 | −201.10718 |  | 0.0203 |
| VASP | r2scan+rvv10 | 500 | Cu5I6 | 28.151 | 18 | −201.10719 |  | 0.0203 |
| VASP | r2scan+rvv10 (spin) | 500 | Cu5I6 | 28.151 | 18 | −201.10718 |  | 0.0204 |
| VASP | r2scan+rvv10 | 600 | Cu5I6 | 28.151 | 53 | −201.10966 | 0.121 | 0.0136 |
| VASP | r2scan+rvv10 (spin) | 500 | Li5Cr1Br8 | 22.853 | 7 | −163.01836 |  | 0.0618 |
| VASP | r2scan+rvv10 (spin) | 600 | Li5Cr1Br8 | 22.513 | 5 | −163.02250 | 0.004 | 0.0132 |
| VASP | r2scan+rvv10 | 500 | Li5Cr1Br8 | 22.513 | 7 | −159.95279 |  | 0.2382 |
| VASP | r2scan+rvv10 (spin) | 500 | Li5Cr1Br8 | 22.513 | 7 | −163.02777 |  | 0.0131 |
| VASP | r2scan+rvv10 (spin) | 500 | Li10Cr2Br16 | 22.513 | 6 | −326.05389 |  | 0.0160 |
| VASP | r2scan+rvv10 (spin) | 500 | Li5Cr1Br8 | 22.513 | 10 | −163.02718 |  | 0.0129 |
| VASP | r2scan+rvv10 (spin) | 600 | Li5Cr1Br8 | 22.513 | 18 | −163.06741 | −0.058 | 0.0141 |
| VASP | r2scan+rvv10 (spin) | 600 | Cu2Zn2Cr4I4Br16Li2 | 27.132 | 31 | −446.40736 | −0.040 | 0.0654 |
